# A search for the first reaction for F3-1: KH2Pb2AuO4

Its self-consistent runs, the preliminary ones and those for corrections included. Energies and band edges depend on the cutoff and k-points, and different programs and functionals share no zero
| Program | Functional | Cutoff (eV) | Cell | Å³/atom | k-points | Energy (eV) | Pressure (GPa) | Largest force (eV/Å) |
| --- | --- | --- | --- | --- | --- | --- | --- | --- |
| VASP | r2scan+rvv10 (spin) | 500 | Pb2O2 | 21.230 | 15 | −127.69111 |  | 0.1246 |
| VASP | r2scan+rvv10 | 600 | Pb2O2 | 19.864 | 9 | −127.71698 | 0.048 | 0.0000 |
| VASP | r2scan+rvv10 | 600 | Pb2O2 | 19.864 | 39 | −127.71954 | 0.023 | 0.0108 |
| VASP | r2scan+rvv10 (spin) | 500 | K4Pb4O8 | 17.769 | 14 | −323.57803 |  | 0.0906 |
| VASP | r2scan+rvv10 | 600 | K4Pb4O8 | 17.159 | 7 | −323.61507 | 0.102 | 0.0186 |
| VASP | r2scan+rvv10 | 600 | K4Pb4O8 | 17.159 | 42 | −323.62171 | 0.092 | 0.0214 |
| VASP | r2scan+rvv10 (spin) | 500 | K2H6Pb1O6 | 10.917 | 10 | −146.40908 |  | 0.1508 |
| VASP | r2scan+rvv10 | 600 | K2H6Pb1O6 | 10.611 | 6 | −146.45842 | −0.015 | 0.0266 |
| VASP | r2scan+rvv10 | 600 | K2H6Pb1O6 | 10.611 | 30 | −146.46009 | −0.145 | 0.0261 |
| VASP | r2scan+rvv10 (spin) | 500 | Pb12O16 | 18.904 | 6 | −792.22585 |  | 0.1072 |
| VASP | r2scan+rvv10 | 600 | Pb12O16 | 18.153 | 5 | −792.31254 | 0.061 | 0.0243 |
| VASP | r2scan+rvv10 | 600 | Pb12O16 | 18.150 | 5 | −792.31398 | −0.012 | 0.0050 |
| VASP | r2scan+rvv10 | 600 | Pb12O16 | 18.150 | 16 | −792.32475 | −0.033 | 0.0062 |
| VASP | r2scan+rvv10 (spin) | 500 | K8Pb12O28 | 15.917 | 5 | −955.35296 |  | 0.1597 |
| VASP | r2scan+rvv10 | 600 | K8Pb12O28 | 15.473 | 4 | −955.46582 | 0.044 | 0.0145 |
| VASP | r2scan+rvv10 | 600 | K8Pb12O28 | 15.473 | 12 | −955.48476 | 0.047 | 0.0145 |
